# The RPA on the volume for Xe: BeXe5Cl12

Its other runs
| Program | Run | Functional | Cutoff or basis | k-mesh | Å³/atom | Energy (eV) | With exact exchange (eV) | RPA correlation (eV) |
| --- | --- | --- | --- | --- | --- | --- | --- | --- |
| VASP | RPA | pbe orbitals | 400 eV | 6×12×12 | 57.615 | 0.01326 |  |  |
| VASP | RPA | pbe orbitals | 400 eV | 3×3×3 | 57.615 | 0.02807 |  |  |
| VASP | RPA | pbe orbitals | 400 eV | 4×4×4 | 57.615 | 0.01454 |  |  |
| VASP | RPA | pbe orbitals | 400 eV | 5×5×5 | 57.615 | 0.01339 |  |  |
| VASP | RPA | pbe orbitals | 400 eV | 6×12×12 | 52.132 | 0.05690 |  |  |
| VASP | RPA | pbe orbitals | 400 eV | 6×12×12 | 63.674 | −0.01358 |  |  |
| VASP | RPA | pbe orbitals | 400 eV | 4×4×4 | 52.132 | 0.05928 | 0.17767 | −9.71259 |
| VASP | RPA | pbe orbitals | 320 eV | 4×4×4 | 52.132 | 0.05924 | 0.17972 | −9.54240 |
| VASP | RPA | pbe orbitals | 320 eV | 5×5×5 | 52.132 | 0.05728 | 0.21776 | −9.55380 |
| VASP | RPA | pbe orbitals | 400 eV | 4×4×4 | 52.132 | 0.05928 |  |  |
| VASP | RPA | pbe orbitals | 400 eV | 5×5×5 | 52.132 | 0.05717 |  |  |
| VASP | RPA | pbe orbitals | 400 eV | 4×4×4 | 63.674 | −0.01295 | 0.04321 | −9.58476 |
| VASP | RPA | pbe orbitals | 320 eV | 4×4×4 | 63.674 | −0.01258 | 0.04540 | −9.41219 |
| VASP | RPA | pbe orbitals | 320 eV | 5×5×5 | 63.674 | −0.01326 | 0.07645 | −9.42129 |
| VASP | RPA | pbe orbitals | 400 eV | 4×4×4 | 63.674 | −0.01295 |  |  |
| VASP | RPA | pbe orbitals | 400 eV | 5×5×5 | 63.674 | −0.01353 |  |  |
